# Thermal expansion and heat capacity: Li4Fe2SnBr14, polymorph S111

The nominal charges in Li4Fe2SnBr14 are Li +1, Fe +3, Sn +4 and Br -1.

Thermal expansion and heat capacity of polymorph S111, from harmonic phonons in the learned potential
| At 300 K | Value | Error bar | The bar covers |
| --- | --- | --- | --- |
| Volume expansion, first order (10⁻⁶/K) | 98.6 | ±4.4 | supercell, mesh and strain; the two theories |
| Volume expansion, quasi-harmonic over volume (10⁻⁶/K) | 102.9 | ±4.4 | the two theories; the fit's range |
| Grüneisen parameter, αBV/Cv | 1.11 | ±0.05 | supercell, mesh and strain; the two theories |
| Cp (J/(K mol of atoms)) | 24.60 | ±0.08 | supercell, mesh and strain; the expansion's bar |
| Vibrational entropy (J/(K mol of atoms)) | 39.07 | ±0.05 | supercell, mesh and strain |
| Static bulk modulus (GPa) | 17.6 | ±0.1 | supercell, mesh and strain |
| Bulk modulus, quasi-harmonic over volume (GPa) | 14.8 | ±0.1 | the fit's range |
| Cp (J/(g K)) | 0.375 | ±0.001 | supercell, mesh and strain; the expansion's bar |
| Debye temperature of the hot limit, from the mean square frequency (K) | 302 | not calculated | nothing |

Linear expansion of S111 at 300 K, to first order (10⁻⁶/K)
| Run | Along a | Along b | Along c | Least principal value | Middle | Greatest |
| --- | --- | --- | --- | --- | --- | --- |
| Main | 33.8 | 32.8 | 35.3 | 28.0 | 32.9 | 37.6 |
| Repeated with other settings | 34.4 | 33.4 | 35.6 | 27.5 | 33.4 | 38.6 |

Against temperature
| T (K) | Volume expansion, first order (10⁻⁶/K) | Volume expansion, quasi-harmonic over volume (10⁻⁶/K) | Cp, first order (J/(g K)) | Bulk modulus, quasi-harmonic over volume (GPa) |
| --- | --- | --- | --- | --- |
| 100 | 77.1 | 78.8 | 0.270 | 16.5 |
| 200 | 94.1 | 97.3 | 0.350 | 15.6 |
| 300 | 98.6 | 102.9 | 0.375 | 14.8 |
| 400 | 100.4 | 104.9 | 0.388 | 14.0 |

Sources of the error bar on the first-order volume expansion of S111, added in quadrature
| Source | Arithmetic | Change (10⁻⁶/K) |
| --- | --- | --- |
| supercell, mesh and strain | 99.56 − 98.63 | 0.93 |
| the two theories | 102.89 − 98.63 | 4.26 |

Limits and warnings
No bar covers anharmonicity beyond the quasi-harmonic level or the functional's error.
The potential has no spins, so magnetic order, its heat capacity and its coupling to the lattice are left out.
In S111 45% of the rms force at 600 K isn't harmonic, so its values at that temperature and above are rough.
For Li in S111 48% of the rms force isn't harmonic at 300 K, so that element's motion is rough from there.
No separate long-range electric term is added to the phonons, so the splitting of longitudinal from transverse optical modes is missing at Γ and rough near it.
Values above room temperature assume that the phase survives.

Wall time and hardware
The relaxation and the phonons at rest, under strain and at each volume, with their tests, in the learned potential, for S111 (63 atoms in the cell): 47 s on one H100 and 20 CPU cores, both shared with up to five other calculations.
